# Local structure and the atoms' vibrations: Be3V3Cu2IO12, polymorph S7

The nominal charges in Be3V3Cu2IO12 are Be +2, V +5, Cu +2, I -1 and O -2.

Local structure and the atoms' vibrations of polymorph S7: near contacts, from the learned potential's harmonic phonons
| Pair | Contacts in the primitive cell | Mean length (Å) | Static variance (Å²) | Thermal σ² at 20 K (Å²) | At 300 K | Range of lengths (Å) | Range of σ² at 300 K |
| --- | --- | --- | --- | --- | --- | --- | --- |
| Be–O | 24 | 1.625 | 0.0005 | 0.0042 | 0.0047 | 1.567 to 1.669 | 0.0038 to 0.0057 |
| V–O | 24 | 1.715 | 0.0025 | 0.0017 | 0.0018 | 1.655 to 1.792 | 0.0015 to 0.0022 |
| Cu–O from 1.86 Å | 11 | 1.968 | 0.0025 | 0.0032 | 0.0050 | 1.863 to 2.034 | 0.0031 to 0.0068 |
| Cu–O from 2.26 Å | 4 | 2.312 | 0.0031 | 0.0063 | 0.0186 | 2.256 to 2.377 | 0.0164 to 0.0224 |
| Cu–I | 4 | 2.565 | 0.0007 | 0.0021 | 0.0054 | 2.521 to 2.590 | 0.0043 to 0.0066 |

The atoms' vibrations in S7, where β is the reduced partition function ratio for a nominal isotope one unit heavier than the element's mean mass
| Element | Kinetic energy at 300 K (meV) | Mean force constant (N/m) | 1000 ln β per mass unit at 300 K | At 600 K |
| --- | --- | --- | --- | --- |
| Be | 66.02 | 230 | 105.25 | 29.68 |
| O | 56.88 | 279 | 41.20 | 11.79 |
| V | 55.13 | 802 | 12.18 | 3.49 |
| Cu | 41.81 | 160 | 1.82 | 0.47 |
| I | 39.57 | 81 | 0.24 | 0.06 |

Limits and warnings
The motion is harmonic, so the peaks are symmetric. These values have no error bar of their own.
The potential has no spins, so magnetic order, its heat capacity and its coupling to the lattice are left out.
For Cu in S7 41% of the rms force isn't harmonic at 600 K, so that element's motion is rough from there.
No separate long-range electric term is added to the phonons, so the splitting of longitudinal from transverse optical modes is missing at Γ and rough near it.

Wall time and hardware
The phonons, the pair distributions and the neutron spectra together, in the learned potential, for S7 (42 atoms in the cell): 67 s on one H100 and 20 CPU cores, both shared with up to five other calculations.
